# Adsorption by DFT for S1: BaTi4Ge8

Its self-consistent runs, the preliminary ones and those for corrections included. Energies and band edges depend on the cutoff and k-points, and different programs and functionals share no zero. A gap that is reported also takes in k-points off these meshes
| Program | Functional | Cutoff (eV) | Cell | Å³/atom | k-points | Energy (eV) | Band edges on its mesh (eV) | Pressure (GPa) | Largest force (eV/Å) |
| --- | --- | --- | --- | --- | --- | --- | --- | --- | --- |
| Our DFT code | r2scan+rvv10 | 500 | Ba2Ti8Ge16 | 18.459 | 12 | −100793.59415 |  | −0.010 | 0.1294 |
| Our DFT code | r2scan+rvv10 | 500 | Ba2Ti8Ge16 | 18.458 | 27 | −100793.58243 |  | −0.006 | 0.0020 |
| Our DFT code | r2scan+rvv10 | 500 | Ba2Ti8Ge16 | 18.458 | 64 | −100793.58715 |  | −0.003 | 0.0285 |
| Our DFT code | r2scan+rvv10 | 500 | Ba2Ge16Ti8 | 33.212 | 18 | −100791.14597 |  | −0.031 | 0.1040 |
| Our DFT code | r2scan+rvv10 | 500 | Ba2Ge16Ti8 | 33.212 | 18 | −100791.14676 |  | −0.054 | 0.0940 |
| Our DFT code | r2scan+rvv10 | 500 | Ba2Ge16Ti8 | 33.212 | 18 | −100791.14709 |  | −0.052 | 0.1040 |
| Our DFT code | r2scan+rvv10 | 500 | Ba4Ge32Ti16C1O1 | 31.981 | 5 | −202400.72282 |  | −0.128 | 0.5039 |
| Our DFT code | r2scan+rvv10 | 500 | Ba4Ge32Ti16 | 33.212 | 4 | −201582.37113 |  | −0.077 | 0.1088 |
| Our DFT code | r2scan+rvv10 | 500 | Ba4Ge32Ti16C1O1 | 31.981 | 5 | −202400.65142 |  | −0.096 | 0.4001 |
| Our DFT code | r2scan+rvv10 | 500 | Ba4Ge32Ti16 | 33.212 | 4 | −201582.37203 |  | −0.077 | 0.0949 |
| Our DFT code | r2scan+rvv10 | 500 | Ba4Ge32Ti16C1O1 | 31.981 | 4 | −202400.74459 |  | −0.117 | 0.1825 |
| Our DFT code | r2scan+rvv10 | 500 | Ba4Ge32Ti16C1O1 | 31.981 | 5 | −202400.77745 |  | −0.137 | 0.1643 |
| Our DFT code | r2scan+rvv10 | 500 | Ba4Ge32Ti16C1O1 | 31.981 | 4 | −202400.63856 |  | −0.131 | 0.3404 |
| Our DFT code | r2scan+rvv10 | 500 | Ba4Ge32Ti16C1O1 | 31.981 | 4 | −202400.69537 |  | −0.112 | 0.3969 |
| Our DFT code | r2scan+rvv10 | 500 | Ba4Ge32Ti16C1O1 | 31.981 | 10 | −202400.77747 |  | −0.106 | 0.1142 |
| Our DFT code | r2scan+rvv10 | 500 | Ba4Ge32Ti16 | 33.212 | 7 | −201582.31555 |  | −0.055 | 0.1126 |
| Our DFT code | r2scan+rvv10 | 500 | Ba4Ge32Ti16C1O1 | 31.981 | 7 | −202400.77747 |  | −0.105 | 0.1142 |
| Our DFT code | r2scan+rvv10 | 500 | Ba4Ge32Ti16C1O1 | 31.981 | 10 | −202400.77721 |  | −0.105 | 0.1142 |
| Our DFT code | r2scan+rvv10 | 500 | Ba4Ge32Ti16C1O1 | 31.981 | 13 | −202400.79992 |  | −0.110 | 0.1000 |
| Our DFT code | r2scan+rvv10 | 500 | Ba4Ge32Ti16 | 33.212 | 13 | −201582.32894 |  | −0.058 | 0.0971 |
| Our DFT code | r2scan+rvv10 | 500 | O1C1 | 975.000 | 1 | −817.71846 | −9.3263 −1.5222 | 0.000 | 0.0030 |
